# A search for the first reaction for F1-1: AcV9Sn2

Its self-consistent runs, the preliminary ones and those for corrections included. Energies and band edges depend on the program, functional, cutoff and k-points. Identical rows are listed once. VASP's pressures are less well converged than its energies
| Program | Functional | Cutoff (eV) | Cell | Å³/atom | k-points | Energy (eV) | Pressure (GPa) | Largest force (eV/Å) |
| --- | --- | --- | --- | --- | --- | --- | --- | --- |
| VASP | r2scan+rvv10 (spin) | 500 | Ac8Sn6 | 37.606 | 3 | −704.51500 |  | 0.1273 |
| VASP | r2scan+rvv10 | 600 | Ac8Sn6 | 37.617 | 4 | −704.68203 | 0.070 | 0.0132 |
| VASP | r2scan+rvv10 (spin) | 500 | Ac8Sn6 | 37.617 | 8 | −704.67000 |  | 0.0037 |
| VASP | r2scan+rvv10 | 500 | Ac8Sn6 | 37.617 | 8 | −704.67000 |  | 0.0048 |
| VASP | r2scan+rvv10 | 600 | Ac8Sn6 | 37.617 | 10 | −704.69534 | 0.110 | 0.0041 |
| VASP | r2scan+rvv10 (spin) | 500 | V6Sn2 | 15.079 | 8 | −144.33254 |  | 0.0000 |
| VASP | r2scan+rvv10 (spin) | 600 | V6Sn2 | 14.899 | 8 | −144.42422 | 0.236 | 0.0000 |
| VASP | r2scan+rvv10 | 500 | V6Sn2 | 14.899 | 19 | −144.35977 |  | 0.0000 |
| VASP | r2scan+rvv10 (spin) | 500 | V6Sn2 | 14.899 | 19 | −144.36343 |  | 0.0000 |
| VASP | r2scan+rvv10 (spin) | 500 | V6Sn2 | 14.899 | 35 | −144.37693 |  | 0.2932 |
| VASP | r2scan+rvv10 (spin) | 500 | V6Sn2 | 14.899 | 39 | −144.36349 |  | 0.0001 |
| VASP | r2scan+rvv10 (spin) | 500 | V12Sn4 | 14.899 | 24 | −288.70995 |  | 0.0297 |
| VASP | r2scan+rvv10 (spin) | 600 | V6Sn2 | 14.899 | 58 | −144.45953 | 0.385 | 0.0706 |
| VASP | r2scan+rvv10 (spin) | 600 | V6Sn2 | 14.899 | 58 | −144.46414 | 1.761 | 0.1404 |
| VASP | r2scan+rvv10 (spin) | 500 | Ac6Sn10 | 32.275 | 7 | −665.34091 |  | 0.1778 |
| VASP | r2scan+rvv10 | 600 | Ac6Sn10 | 31.615 | 8 | −665.42763 | 0.001 | 0.0221 |
| VASP | r2scan+rvv10 (spin) | 500 | Ac6Sn10 | 31.615 | 15 | −665.32729 |  | 0.0685 |
| VASP | r2scan+rvv10 | 500 | Ac6Sn10 | 31.615 | 15 | −665.32730 |  | 0.0717 |
| VASP | r2scan+rvv10 | 600 | Ac6Sn10 | 31.615 | 24 | −665.37135 | 0.133 | 0.0768 |
| VASP | r2scan+rvv10 (spin) | 500 | Al10O16 | 9.125 | 8 | −240.58110 |  | 0.3450 |
| VASP | r2scan+rvv10 (spin) | 600 | Al10O16 | 9.067 | 8 | −240.60409 | 0.069 | 0.0064 |
| VASP | r2scan+rvv10 | 500 | Al10O16 | 9.067 | 10 | −240.20848 |  | 0.4661 |
| VASP | r2scan+rvv10 (spin) | 500 | Al10O16 | 9.067 | 10 | −240.61186 |  | 0.0063 |
| VASP | r2scan+rvv10 (spin) | 500 | Al10O16 | 9.067 | 10 | −240.59540 |  | 0.0712 |
| VASP | r2scan+rvv10 (spin) | 500 | Al10O16 | 9.067 | 18 | −240.40146 |  | 0.2677 |
| VASP | r2scan+rvv10 (spin) | 600 | Al10O16 | 9.067 | 24 | −240.60616 | 0.078 | 0.0062 |
| VASP | r2scan+rvv10 (spin) | 500 | Al4O6 | 8.514 | 13 | −95.09788 |  | 0.0292 |
| VASP | r2scan+rvv10 | 600 | Al4O6 | 8.441 | 10 | −95.10422 | 0.030 | 0.0027 |
| VASP | r2scan+rvv10 | 600 | Al4O6 | 8.441 | 32 | −95.10554 | 0.064 | 0.0028 |
| VASP | r2scan+rvv10 (spin) | 500 | Al4O6 | 9.364 | 20 | −94.79500 |  | 0.0631 |
| VASP | r2scan+rvv10 | 600 | Al4O6 | 9.300 | 13 | −94.79479 | 0.026 | 0.0050 |
| VASP | r2scan+rvv10 | 600 | Al4O6 | 9.300 | 69 | −94.79680 | 0.010 | 0.0049 |
| VASP | r2scan+rvv10 (spin) | 500 | Al16O24 | 8.998 | 8 | −379.15759 |  | 0.0680 |
| VASP | r2scan+rvv10 | 600 | Al16O24 | 8.921 | 6 | −379.18509 | −0.019 | 0.0153 |
| VASP | r2scan+rvv10 | 600 | Al16O24 | 8.921 | 18 | −379.18873 | 0.033 | 0.0154 |
| VASP | r2scan+rvv10 (spin) | 500 | Al1V3 | 14.207 | 10 | −54.52926 |  | 0.0000 |
| VASP | r2scan+rvv10 | 600 | Al1V3 | 13.577 | 10 | −54.64023 | −0.111 | 0.0000 |
| VASP | r2scan+rvv10 | 600 | Al1V3 | 13.577 | 29 | −54.63369 | 0.103 | 0.0000 |
| VASP | r2scan+rvv10 (spin) | 500 | Al1V3 | 13.577 | 22 | −54.59066 |  | 0.0000 |
| VASP | r2scan+rvv10 | 500 | Al1V3 | 13.577 | 22 | −54.59066 |  | 0.0000 |
| VASP | r2scan+rvv10 (spin) | 500 | Al1V3 | 13.577 | 22 | −55.07074 |  | 0.0000 |
| VASP | r2scan+rvv10 (spin) | 600 | Al1V3 | 14.090 | 10 | −55.15417 | 0.175 | 0.0000 |
| VASP | r2scan+rvv10 (spin) | 600 | Al1V3 | 14.090 | 20 | −55.15216 | 0.235 | 0.0000 |
| VASP | r2scan+rvv10 (spin) | 500 | Ac1Al1O3 | 11.546 | 10 | −110.68821 |  | 0.0000 |
| VASP | r2scan+rvv10 | 600 | Ac1Al1O3 | 11.430 | 8 | −110.68391 | 0.133 | 0.0000 |
| VASP | r2scan+rvv10 | 600 | Ac1Al1O3 | 11.430 | 28 | −110.69543 | 0.050 | 0.0000 |
| VASP | r2scan+rvv10 (spin) | 500 | Al1V15 | 13.397 | 4 | −244.19215 |  | 0.0420 |
| VASP | r2scan+rvv10 (spin) | 600 | Al1V15 | 13.297 | 8 | −244.45164 | 0.106 | 0.0050 |
| VASP | r2scan+rvv10 (spin) | 600 | Al1V15 | 13.295 | 8 | −244.45223 | 0.143 | 0.0102 |
| VASP | r2scan+rvv10 | 500 | Al1V15 | 13.297 | 10 | −244.19853 |  | 0.0184 |
| VASP | r2scan+rvv10 (spin) | 500 | Al1V15 | 13.297 | 10 | −244.19824 |  | 0.0163 |
| VASP | r2scan+rvv10 (spin) | 500 | Al1V15 | 13.297 | 10 | −244.19311 |  | 0.0391 |
| VASP | r2scan+rvv10 (spin) | 500 | Al1V15 | 13.297 | 10 | −244.19847 |  | 0.0202 |
| VASP | r2scan+rvv10 (spin) | 500 | Al1V15 | 13.297 | 10 | −244.27505 |  | 0.1529 |
| VASP | r2scan+rvv10 (spin) | 500 | Al1V15 | 13.297 | 10 | −244.19850 |  | 0.0205 |
| VASP | r2scan+rvv10 (spin) | 500 | Al1V15 | 13.297 | 10 | −244.19849 |  | 0.0169 |
| VASP | r2scan+rvv10 (spin) | 600 | Al1V15 | 13.419 | 8 | −244.51220 | 0.166 | 0.0176 |
| VASP | r2scan+rvv10 (spin) | 600 | Al1V15 | 13.419 | 19 | −244.46343 | 0.572 | 0.0217 |
| VASP | r2scan+rvv10 (spin) | 500 | Ac2Sn1O2 | 25.651 | 12 | −185.96894 |  | 0.0822 |
| VASP | r2scan+rvv10 | 600 | Ac2Sn1O2 | 25.974 | 12 | −186.03077 | −0.022 | 0.0004 |
| VASP | r2scan+rvv10 (spin) | 500 | Ac2Sn1O2 | 25.974 | 30 | −186.05196 |  | 0.0032 |
| VASP | r2scan+rvv10 | 500 | Ac2Sn1O2 | 25.974 | 30 | −186.05196 |  | 0.0041 |
| VASP | r2scan+rvv10 | 600 | Ac2Sn1O2 | 25.974 | 48 | −186.06352 | 0.016 | 0.0251 |
| VASP | r2scan+rvv10 (spin) | 500 | Ac6Sn8 | 34.195 | 6 | −616.00791 |  | 0.2539 |
| VASP | r2scan+rvv10 | 600 | Ac6Sn8 | 33.787 | 9 | −616.14610 | −0.002 | 0.0021 |
| VASP | r2scan+rvv10 (spin) | 500 | Ac6Sn8 | 33.787 | 20 | −616.04106 |  | 0.0529 |
| VASP | r2scan+rvv10 | 500 | Ac6Sn8 | 33.787 | 20 | −616.04106 |  | 0.0527 |
| VASP | r2scan+rvv10 | 600 | Ac6Sn8 | 33.787 | 32 | −616.06499 | 0.038 | 0.0425 |
| VASP | r2scan+rvv10 (spin) | 500 | Sn1V2 | 15.977 | 18 | −56.23534 |  | 0.0255 |
| VASP | r2scan+rvv10 | 600 | Sn1V2 | 15.540 | 20 | −56.28686 | 0.036 | 0.0365 |
| VASP | r2scan+rvv10 (spin) | 500 | Sn1V2 | 15.540 | 60 | −56.23038 |  | 0.0266 |
| VASP | r2scan+rvv10 | 500 | Sn1V2 | 15.540 | 60 | −56.23038 |  | 0.0244 |
| VASP | r2scan+rvv10 (spin) | 500 | Sn1V2 | 15.540 | 60 | −56.39013 |  | 0.4682 |
| VASP | r2scan+rvv10 (spin) | 500 | Sn2V4 | 15.540 | 62 | −112.46144 |  | 0.0098 |
| VASP | r2scan+rvv10 | 500 | Sn1V2 | 15.540 | 65 | −56.23086 |  | 0.0068 |
| VASP | r2scan+rvv10 (spin) | 500 | Sn2V4 | 15.540 | 40 | −112.58617 |  | 0.2276 |
| VASP | r2scan+rvv10 (spin) | 500 | Sn2V4 | 15.540 | 40 | −112.46037 |  | 0.0280 |
| VASP | r2scan+rvv10 (spin) | 500 | Sn2V4 | 15.540 | 86 | −112.46172 |  | 0.0099 |
| VASP | r2scan+rvv10 (spin) | 600 | Sn1V2 | 16.301 | 18 | −56.48627 | 0.029 | 0.0285 |
| VASP | r2scan+rvv10 (spin) | 600 | Sn1V2 | 16.301 | 48 | −56.49140 | −0.077 | 0.0183 |
| VASP | r2scan+rvv10 (spin) | 500 | Sn1V2 | 16.301 | 60 | −56.15216 |  | 0.4284 |
| VASP | r2scan+rvv10 (spin) | 500 | Sn1V2 | 16.301 | 60 | −56.45318 |  | 0.0107 |
| VASP | r2scan+rvv10 (spin) | 500 | Sn2V4 | 16.301 | 62 | −112.30572 |  | 0.4806 |
| VASP | r2scan+rvv10 (spin) | 500 | Sn1V2 | 16.301 | 65 | −56.15277 |  | 0.4881 |
| VASP | r2scan+rvv10 (spin) | 500 | Sn2V4 | 16.301 | 40 | −112.58348 |  | 0.2571 |
